# A pull to the peak of the stress for S3: Sr5Ge2Cl2

Its self-consistent runs, the preliminary ones and those for corrections included. Energies and band edges depend on the cutoff and k-points, and different programs and functionals share no zero. A gap that is reported also takes in k-points off these meshes
| Program | Functional | Cutoff (eV) | Cell | Å³/atom | k-points | Energy (eV) | Band edges on its mesh (eV) | Pressure (GPa) | Largest force (eV/Å) |
| --- | --- | --- | --- | --- | --- | --- | --- | --- | --- |
| Our DFT code | r2scan+rvv10 | 500 | Sr20Ge8Cl8 | 30.950 | 9 | −114198.85271 | 7.7792 8.1771 | −0.002 | 0.0013 |
| Our DFT code | r2scan+rvv10 | 500 | Sr20Ge8Cl8 | 30.950 | 17 | −114198.86017 | 7.7788 8.1770 | −0.001 | 0.0019 |
| Our DFT code | r2scan+rvv10 | 500 | Sr20Ge8Cl8 | 31.085 | 14 | −114198.84209 | 7.7135 8.1360 | −0.181 | 0.0009 |
| Our DFT code | r2scan+rvv10 | 500 | Sr20Ge8Cl8 | 31.441 | 14 | −114198.81873 | 7.6086 7.9847 | −0.503 | 0.0009 |
| Our DFT code | r2scan+rvv10 | 500 | Sr20Ge8Cl8 | 31.344 | 14 | −114198.82268 | 7.6502 8.0534 | −0.521 | 0.0002 |
| Our DFT code | r2scan+rvv10 | 500 | Sr20Ge8Cl8 | 31.083 | 14 | −114198.83325 | 7.7117 8.1364 | −0.177 | 0.0003 |
| Our DFT code | r2scan+rvv10 | 500 | Sr20Ge8Cl8 | 31.020 | 14 | −114198.84442 | 7.7357 8.1711 | −0.149 | 0.0013 |
| Our DFT code | r2scan+rvv10 | 500 | Sr20Ge8Cl8 | 31.205 | 14 | −114198.61326 | 7.6111 8.1503 | −0.544 | 0.0007 |
| Our DFT code | r2scan+rvv10 | 500 | Sr20Ge8Cl8 | 31.283 | 14 | −114198.61427 | 7.5879 8.1146 | −0.602 | 0.0012 |
| Our DFT code | r2scan+rvv10 | 500 | Sr20Ge8Cl8 | 31.579 | 14 | −114197.89767 | 7.5000 8.0062 | −1.053 | 0.0006 |
| Our DFT code | r2scan+rvv10 | 500 | Sr20Ge8Cl8 | 31.747 | 14 | −114197.90186 | 7.4440 7.9370 | −1.166 | 0.0011 |
| Our DFT code | r2scan+rvv10 | 500 | Sr20Ge8Cl8 | 32.162 | 14 | −114197.05836 | 7.3225 7.7280 | −1.534 | 0.0025 |
| Our DFT code | r2scan+rvv10 | 500 | Sr20Ge8Cl8 | 32.238 | 14 | −114197.40722 | 7.2722 7.7466 | −1.370 | 0.0069 |
| Our DFT code | r2scan+rvv10 | 500 | Sr20Ge8Cl8 | 32.331 | 14 | −114197.54223 | 7.2048 7.7309 | −1.154 | 0.0043 |
| Our DFT code | r2scan+rvv10 | 500 | Sr20Ge8Cl8 | 32.336 | 14 | −114197.54720 | 7.1979 7.7303 | −1.110 | 0.0037 |
| Our DFT code | r2scan+rvv10 | 500 | Sr20Ge8Cl8 | 32.335 | 14 | −114197.54681 | 7.1981 7.7299 | −1.104 | 0.0068 |
| Our DFT code | r2scan+rvv10 | 500 | Sr20Ge8Cl8 | 31.521 | 14 | −114198.31274 | 7.4884 8.0319 | −0.909 | 0.0007 |
| Our DFT code | r2scan+rvv10 | 500 | Sr20Ge8Cl8 | 31.498 | 14 | −114198.31281 | 7.4958 8.0426 | −0.894 | 0.0023 |
| Our DFT code | r2scan+rvv10 | 500 | Sr20Ge8Cl8 | 32.062 | 14 | −114197.84450 | 7.3790 7.8374 | −1.166 | 0.0010 |
| Our DFT code | r2scan+rvv10 | 500 | Sr20Ge8Cl8 | 32.037 | 14 | −114197.94597 | 7.3611 7.8745 | −1.029 | 0.0102 |
| Our DFT code | r2scan+rvv10 | 500 | Sr20Ge8Cl8 | 32.052 | 14 | −114197.95536 | 7.3503 7.8679 | −0.998 | 0.0045 |
| Our DFT code | r2scan+rvv10 | 500 | Sr20Ge8Cl8 | 32.057 | 14 | −114197.95609 | 7.3443 7.8657 | −0.969 | 0.0097 |
| Our DFT code | r2scan+rvv10 | 500 | Sr20Ge8Cl8 | 31.624 | 14 | −114198.12035 | 7.4694 7.9910 | −1.036 | 0.0014 |
| Our DFT code | r2scan+rvv10 | 500 | Sr20Ge8Cl8 | 31.919 | 14 | −114198.01940 | 7.4474 7.9030 | −1.063 | 0.0054 |
| Our DFT code | r2scan+rvv10 | 500 | Sr20Ge8Cl8 | 31.886 | 14 | −114198.12736 | 7.4292 7.9451 | −0.929 | 0.0050 |
| Our DFT code | r2scan+rvv10 | 500 | Sr20Ge8Cl8 | 31.892 | 14 | −114198.13646 | 7.4259 7.9419 | −0.891 | 0.0057 |
| Our DFT code | r2scan+rvv10 | 500 | Sr20Ge8Cl8 | 31.911 | 14 | −114198.13811 | 7.4157 7.9350 | −0.866 | 0.0026 |
